# Phonons of La2MoO6 in DFT: La4Pr3Mo4O24

Calculated with VASP (r²SCAN+rVV10) and phonopy.

## The displacements

| Run | Atom | Displacement (Å) | Energy above the undisplaced cell (meV) | Restoring force over displacement (eV/Å²) | Electronic steps |
| --- | --- | --- | --- | --- | --- |
| 1 | O 1 | 0.0130 −0.0112 0.0103 | 1.77 | 10.399 | 27 |
| 2 | O 1 | 0.0130 0.0112 0.0103 | 2.10 | 10.328 | 71 |
| 3 | O 1 | −0.0061 0.0000 0.0190 | 1.74 | 8.732 | 178 |
| 4 | O 9 | 0.0130 −0.0112 0.0103 | 0.62 | 6.827 | 28 |
| 5 | O 9 | 0.0130 0.0112 0.0103 | 3.56 | 21.366 | 85 |
| 6 | O 9 | −0.0061 0.0000 0.0190 | 3.65 | 19.230 | 22 |
| 7 | O 17 | 0.0130 −0.0112 0.0103 | 1.09 | 5.151 | 32 |
| 8 | O 17 | 0.0130 0.0112 0.0103 | 3.34 | 16.864 | 23 |
| 9 | O 17 | −0.0061 0.0000 0.0190 | 1.70 | 10.783 | 5 |
| 10 | O 25 | 0.0130 −0.0112 0.0103 | 4.48 | 24.576 | 41 |
| 11 | O 25 | 0.0130 0.0112 0.0103 | 2.33 | 13.796 | 150 |
| 12 | O 25 | −0.0061 0.0000 0.0190 | 2.02 | 14.495 | 96 |
| 13 | O 33 | 0.0130 −0.0112 0.0103 | 4.75 | 22.578 | 5 |
| 14 | O 33 | 0.0130 0.0112 0.0103 | 1.06 | 5.004 | 29 |
| 15 | O 33 | −0.0061 0.0000 0.0190 | 2.28 | 9.192 | 38 |
| 16 | O 41 | 0.0130 −0.0112 0.0103 | 1.13 | 7.600 | 163 |
| 17 | O 41 | 0.0130 0.0112 0.0103 | 1.26 | 7.083 | 40 |
| 18 | O 41 | −0.0061 0.0000 0.0190 | 1.87 | 10.625 | 169 |
| 19 | Mo 49 | 0.0130 −0.0112 0.0103 | 9.97 | 52.230 | 61 |
| 20 | Mo 49 | 0.0130 0.0112 0.0103 | 8.98 | 47.065 | 38 |
| 21 | Mo 49 | −0.0061 0.0000 0.0190 | 9.15 | 47.767 | 35 |
| 22 | La 57 | 0.0130 −0.0112 0.0103 | 0.42 | 9.848 | 170 |
| 23 | La 57 | −0.0061 0.0000 0.0190 | 1.99 | 12.207 | 33 |
| 24 | La 61 | 0.0130 −0.0112 0.0103 | 2.60 | 13.046 | 5 |
| 25 | La 61 | −0.0061 0.0000 0.0190 | 2.54 | 13.450 | 34 |
| 26 | La 65 | 0.0130 −0.0112 0.0103 | 1.78 | 10.471 | 27 |
| 27 | La 65 | 0.0130 0.0112 0.0103 | 2.53 | 13.813 | 5 |
| 28 | La 65 | −0.0061 0.0000 0.0190 | 1.73 | 11.720 | 41 |
| 29 | O 1 | −0.0130 0.0112 −0.0103 | 2.28 | 10.684 | 5 |
| 30 | O 1 | −0.0130 −0.0112 −0.0103 | 1.83 | 10.260 | 5 |
| 31 | O 1 | 0.0061 0.0000 −0.0190 | 1.55 | 8.602 | 5 |
| 32 | O 9 | −0.0130 0.0112 −0.0103 | 1.68 | 6.961 | 24 |
| 33 | O 9 | −0.0130 −0.0112 −0.0103 | 3.77 | 19.697 | 5 |
| 34 | O 9 | 0.0061 0.0000 −0.0190 | 3.63 | 18.170 | 64 |
| 35 | O 17 | −0.0130 0.0112 −0.0103 | 0.69 | 5.123 | 180 |
| 36 | O 17 | −0.0130 −0.0112 −0.0103 | 3.39 | 17.691 | 35 |
| 37 | O 17 | 0.0061 0.0000 −0.0190 | 2.43 | 10.809 | 31 |
| 38 | O 25 | −0.0130 0.0112 −0.0103 | 4.07 | 22.446 | 42 |
| 39 | O 25 | −0.0130 −0.0112 −0.0103 | 2.61 | 13.603 | 39 |
| 40 | O 25 | 0.0061 0.0000 −0.0190 | 3.43 | 13.990 | 96 |
| 41 | O 33 | −0.0130 0.0112 −0.0103 | 3.87 | 21.603 | 49 |
| 42 | O 33 | −0.0130 −0.0112 −0.0103 | 0.71 | 4.982 | 5 |
| 43 | O 33 | 0.0061 0.0000 −0.0190 | 1.20 | 8.992 | 26 |
| 44 | O 41 | −0.0130 0.0112 −0.0103 | 1.70 | 7.705 | 22 |
| 45 | O 41 | −0.0130 −0.0112 −0.0103 | 1.27 | 6.857 | 158 |
| 46 | O 41 | 0.0061 0.0000 −0.0190 | 1.95 | 10.583 | 38 |
| 47 | Mo 49 | −0.0130 0.0112 −0.0103 | 10.64 | 51.745 | 5 |
| 48 | Mo 49 | −0.0130 −0.0112 −0.0103 | 9.66 | 47.703 | 28 |
| 49 | Mo 49 | 0.0061 0.0000 −0.0190 | 9.58 | 48.419 | 35 |
| 50 | La 57 | −0.0130 0.0112 −0.0103 | 2.18 | 9.795 | 36 |
| 51 | La 61 | −0.0130 0.0112 −0.0103 | 2.45 | 13.114 | 24 |
| 52 | La 65 | −0.0130 0.0112 −0.0103 | 2.00 | 10.160 | 36 |
| 53 | La 65 | −0.0130 −0.0112 −0.0103 | 2.82 | 13.661 | 5 |
| 54 | La 65 | 0.0061 0.0000 −0.0190 | 2.12 | 11.848 | 32 |
| 55 | La 57 | 0.0061 0.0000 −0.0190 | 2.36 | 12.161 | 5 |
| 56 | La 61 | 0.0061 0.0000 −0.0190 | 2.60 | 13.384 | 5 |

## The run that the report quotes

```
DAV:  29    -0.119004840000E+04   -0.38301E-05   -0.66295E-04  1328   0.279E-01    0.422E-01
DAV:  30    -0.119004831725E+04    0.82750E-04   -0.42569E-04  1368   0.921E-02    0.348E-01
DAV:  31    -0.119004832578E+04   -0.85267E-05   -0.13606E-04  1208   0.992E-02    0.342E-01
DAV:  32    -0.119004831115E+04    0.14632E-04   -0.76019E-05   968   0.459E-02    0.317E-01
DAV:  33    -0.119004830049E+04    0.10656E-04   -0.34908E-05   904   0.560E-02    0.312E-01
DAV:  34    -0.119004829394E+04    0.65493E-05   -0.15029E-05   752   0.295E-02    0.307E-01
DAV:  35    -0.119004829520E+04   -0.12580E-05   -0.75978E-06   696   0.325E-02
   1 F= -.11900483E+04 E0= -.11900483E+04  d E =-.855898E-12
```

```
  FREE ENERGIE OF THE ION-ELECTRON SYSTEM (eV)
  ---------------------------------------------------
  free  energy   TOTEN  =     -1190.04829520 eV

  energy  without entropy=    -1190.04829520  energy(sigma->0) =    -1190.04829520
 POSITION                                       TOTAL-FORCE (eV/Angst)
 -----------------------------------------------------------------------------------
      5.58985      2.99803      4.88975         0.005518     -0.024344      0.000906
      3.86752      2.99803     10.23351        -0.002253     -0.017308     -0.006805
      6.15585     -2.99803     11.16828        -0.011305      0.022808      0.021447
      4.43353     -2.99803     16.51205        -0.023136     -0.004022     -0.042637
      5.29469      2.99803     13.84017         0.005040     -0.022576     -0.003825
      7.01702      2.99803      8.49640        -0.008382     -0.020124      0.007992
      3.00635     -2.99803     12.90539         0.023750      0.023857     -0.007890
      4.72868     -2.99803      7.56163        -0.007346      0.017171      0.004939
      5.70424     -2.56114     14.16199        -0.018144     -0.191338     -0.321352
      7.42656     -2.56114      8.81823         0.009676     -0.027531      0.034111
      2.59681      2.56114     12.58357        -0.000183      0.018162     -0.021994
      4.31913      2.56114      7.23980        -0.015963      0.036725     -0.001742
      5.18030     -2.56114      4.56792        -0.017239     -0.031079     -0.023063
      3.45797     -2.56114      9.91168        -0.012222     -0.033379     -0.001436
      6.56540      2.56114     11.49011         0.014154      0.027514      0.018858
      4.84307      2.56114     16.83388         0.013766      0.037060      0.008064
      7.39077     -0.64018     15.30614         0.148683      0.120760     -0.091385
      9.11310     -0.64018      9.96238        -0.031627      0.001277      0.021082
      0.91027      0.64018     11.43942         0.039808     -0.006534     -0.024632
      2.63260      0.64018      6.09565         0.010791     -0.007324     -0.008032
      3.49376     -0.64018      3.42377         0.029387     -0.003103     -0.013712
      1.77144     -0.64018      8.76753         0.015385      0.008258     -0.013728
      8.25194      0.64018     12.63426        -0.025329     -0.009936      0.022157
      6.52961      0.64018     17.97803        -0.020779      0.014837      0.015902
      3.26172      2.33975      4.16604        -0.012028      0.011200      0.051452
      1.53940      2.33975      9.50980        -0.041982      0.037304      0.003805
      8.48398     -2.33975     11.89199         0.012896     -0.016594     -0.019395
      6.76165     -2.33975     17.23576        -0.057079      0.066118     -0.301990
      7.62281      2.33975     14.56387         0.014361      0.003285     -0.038078
      9.34514      2.33975      9.22011         0.015413      0.016246     -0.028793
      0.67823     -2.33975     12.18169        -0.010015     -0.016110      0.032709
      2.40056     -2.33975      6.83792        -0.017419     -0.013772      0.038891
      4.71108     -0.43661     15.94940         0.139156     -0.111587     -0.141392
      6.43341     -0.43661     10.60563        -0.007842      0.007418     -0.022172
      3.58997      0.43661     10.79616         0.004124     -0.010228      0.029048
      5.31229      0.43661      5.45240        -0.005764     -0.000933      0.026356
      2.72880     -0.43661     13.46805         0.008030      0.003845      0.021386
      4.45113     -0.43661      8.12428        -0.007249      0.004797      0.032307
      5.57224      0.43661     13.27751        -0.001238     -0.031467     -0.022296
      7.29457      0.43661      7.93375        -0.003523     -0.001001     -0.021185
     11.16553     -0.16197     12.96487        -0.003288     -0.015400      0.011963
      9.44320     -0.16197     18.30864         0.016649     -0.004193     -0.007770
      0.58017      0.16197      3.09315        -0.020870      0.004111      0.007021
     -1.14215      0.16197      8.43692        -0.000615      0.024597     -0.007667
     -2.00332     -0.16197     11.10880        -0.005388     -0.023043     -0.015136
     -0.28099     -0.16197      5.76504        -0.009012     -0.006054      0.003392
     10.30436      0.16197     15.63676        -0.003154      0.005946      0.000977
     12.02669      0.16197     10.29299         0.009910      0.017601      0.006860
      5.98935     -1.67661     15.70657        -0.224994      0.084792      0.961161
      7.70554     -1.67661     10.38184         0.019534     -0.002489     -0.016532
      2.31783      1.67661     11.01996        -0.024077      0.011561      0.036998
      4.04016      1.67661      5.67619         0.002108      0.008034     -0.033355
      1.45666     -1.67661     13.69184        -0.024420      0.000658     -0.002222
      3.17899     -1.67661      8.34807         0.008490     -0.006166     -0.028812
      6.84438      1.67661     13.05372         0.009495      0.040182      0.003924
      8.56671      1.67661      7.70995         0.013793     -0.014100      0.006153
      3.71994      1.52304     14.70872        -0.006264     -0.027738      0.020805
      5.44227      1.52304      9.36496         0.008084     -0.020380     -0.010980
      4.58110     -1.52304     12.03684        -0.029911      0.032653     -0.050106
      6.30343     -1.52304      6.69307         0.068969      0.005382     -0.029419
      3.71994     -4.47547     14.70872        -0.023199     -0.007847      0.040330
      5.44227     -4.47547      9.36496         0.008662      0.002654     -0.013440
      4.58110      4.47547     12.03684        -0.004459     -0.004276      0.004369
      6.30343      4.47547      6.69307         0.005666     -0.004645     -0.001423
      9.48178     -1.34770     13.98768         0.067760     -0.000285     -0.023347
      7.75945     -1.34770     19.33145        -0.013383     -0.018251     -0.042806
      2.26392      1.34770      2.07035        -0.008439      0.053565     -0.029604
      0.54160      1.34770      7.41411         0.002001     -0.034243     -0.023868
      1.40276     -1.34770      4.74223        -0.013392      0.003645     -0.008243
     -0.31957     -1.34770     10.08600        -0.024117      0.003934      0.012463
     10.34294      1.34770     11.31580         0.024816      0.001466     -0.008652
      8.62061      1.34770     16.65956         0.021153      0.009976      0.023089
 -----------------------------------------------------------------------------------
    total drift:                               -0.003365     -0.000550      0.002463
```

## Frequencies at the wave vectors that the supercell holds, in THz

(0.500, 0.500, 0.500): 2.07 2.07 2.47 2.47 2.50 2.50 2.85 2.85 2.86 2.86 2.96 2.96 3.21 3.21 3.36 3.36 3.60 3.60 3.68 3.68 4.18 4.18 4.30 4.30 4.46 4.46 4.81 4.81 4.99 4.99 5.09 5.09 5.51 5.51 5.60 5.60 5.89 5.89 6.02 6.02 6.19 6.19 6.73 6.73 7.03 7.03 7.23 7.23 8.02 8.02 8.24 8.24 8.68 8.68 8.79 8.79 9.12 9.12 9.43 9.43 9.77 9.77 10.39 10.39 10.60 10.60 10.72 10.72 10.96 10.96 11.29 11.29 11.73 11.73 11.88 11.88 12.12 12.12 12.56 12.56 13.42 13.42 13.64 13.64 14.42 14.42 14.90 14.90 15.36 15.36 16.10 16.10 20.53 20.53 21.56 21.56 21.85 21.85 22.15 22.15 23.00 23.00 23.97 23.97 25.27 25.27 25.39 25.39

Further known sources of error: the electrons' incomplete convergence.
